# A search under pressure: Dy5Al2N3F12

DFT here is VASP in r²SCAN+rVV10.

S1 at 4 GPa, as DFT relaxed it:
Cc; a 7.647, b 25.131, c 5.876, α 90.0, β 100.0, γ 90.0
Dy 4a 0.990 0.955 0.180
Dy 4a 0.898 0.824 0.841
Dy 4a 0.903 0.737 0.346
Dy 4a 0.795 0.602 0.215
Dy 4a 0.078 0.626 0.817
Al 4a 0.847 0.503 0.986
Al 4a 0.217 0.533 0.119
N 4a 0.996 0.560 0.024
N 4a 0.813 0.000 0.387
N 4a 0.713 0.513 0.208
F 4a 0.777 0.809 0.454
F 4a 0.046 0.788 0.149
F 4a 0.425 0.759 0.225
F 4a 0.905 0.656 0.514
F 4a 0.979 0.670 0.106
F 4a 0.316 0.600 0.112
F 4a 0.695 0.780 0.999
F 4a 0.083 0.893 0.937
F 4a 0.658 0.688 0.209
F 4a 0.782 0.882 0.088
F 4a 0.128 0.888 0.388
F 4a 0.968 0.559 0.539
Dy has 6 to 8 N/F at 2.13–2.43 Å; Al has 4 N/F at 1.81–1.86 Å.

VASP's OSZICAR for S1 at 4 GPa, and the stress from its OUTCAR, to which the script adds a correction for the finite basis (the Pulay stress):
       N       E                     dE             d eps       ncg     rms          rms(c)
DAV:   1    -0.626228952004E+03   -0.62623E+03   -0.86868E+00  7576   0.165E+01    0.584E+00
DAV:   2    -0.626219458602E+03    0.94934E-02   -0.10952E+00  8304   0.498E+00    0.415E+00
DAV:   3    -0.626211070567E+03    0.83880E-02   -0.25703E-01  8704   0.267E+00    0.205E+00
DAV:   4    -0.626203854248E+03    0.72163E-02   -0.75966E-02  8872   0.152E+00    0.706E-01
DAV:   5    -0.626202717207E+03    0.11370E-02   -0.51580E-03  8400   0.369E-01    0.220E-01
DAV:   6    -0.626202882936E+03   -0.16573E-03   -0.18103E-03  8392   0.199E-01    0.136E-01
DAV:   7    -0.626202794976E+03    0.87959E-04   -0.13908E-04  7704   0.743E-02    0.609E-02
DAV:   8    -0.626202750149E+03    0.44828E-04   -0.85262E-05  7232   0.665E-02    0.178E-02
DAV:   9    -0.626202747781E+03    0.23679E-05   -0.62014E-05  6808   0.390E-02
   1 F= -.62620275E+03 E0= -.62620275E+03  d E =-.111779E-18
  in kB      37.72954    37.84395    37.49343    -0.00000    -0.00000    -0.01386
  external pressure =       37.69 kB  Pullay stress =        0.00 kB

P1 at 4 GPa, as DFT relaxed it:
P1; a 5.324, b 9.408, c 11.688, α 104.6, β 101.3, γ 102.0
Dy 0.158 0.250 0.069
Dy 0.365 0.670 0.046
Dy 0.865 0.590 0.262
Dy 0.665 0.365 0.892
Dy 0.668 0.708 0.804
Dy 0.122 0.753 0.569
Dy 0.384 0.172 0.531
Dy 0.873 0.080 0.752
Dy 0.590 0.849 0.370
Dy 0.773 0.229 0.324
Al 0.917 0.393 0.641
Al 0.506 0.495 0.449
Al 0.886 0.888 0.119
Al 0.532 0.019 0.966
N 0.737 0.777 0.203
N 0.765 0.158 0.932
N 0.626 0.848 0.979
N 0.728 0.278 0.714
N 0.731 0.668 0.434
N 0.708 0.365 0.492
F 0.490 0.385 0.271
F 0.413 0.534 0.864
F 0.949 0.356 0.206
F 0.187 0.863 0.098
F 0.188 0.000 0.917
F 0.247 0.252 0.880
F 0.452 0.588 0.606
F 0.046 0.594 0.702
F 0.931 0.614 0.912
F 0.055 0.453 0.033
F 0.541 0.460 0.079
F 0.200 0.571 0.411
F 0.474 0.878 0.745
F 0.433 0.059 0.341
F 0.501 0.130 0.117
F 0.202 0.329 0.644
F 0.210 0.320 0.416
F 0.251 0.669 0.223
F 0.001 0.089 0.180
F 0.927 0.071 0.418
F 0.186 0.840 0.415
F 0.904 0.830 0.708
F 0.608 0.987 0.562
F 0.162 0.021 0.630
Dy has 6 to 8 N/F at 2.16–2.51 Å; Al has 4 or 6 N/F at 1.72–2.05 Å.

VASP's OSZICAR for P1 at 4 GPa, and the stress from its OUTCAR, to which the script adds a correction for the finite basis (the Pulay stress):
       N       E                     dE             d eps       ncg     rms          rms(c)
DAV:   1    -0.625435322787E+03   -0.62544E+03   -0.93889E+00  8248   0.161E+01    0.639E+00
DAV:   2    -0.625353904723E+03    0.81418E-01   -0.10016E+00  9088   0.469E+00    0.365E+00
DAV:   3    -0.625353124889E+03    0.77983E-03   -0.29522E-01 10016   0.230E+00    0.212E+00
DAV:   4    -0.625346032241E+03    0.70926E-02   -0.43834E-02  9544   0.981E-01    0.841E-01
DAV:   5    -0.625346016889E+03    0.15351E-04   -0.33223E-03  9368   0.272E-01    0.168E-01
DAV:   6    -0.625345985182E+03    0.31707E-04   -0.35415E-04  9816   0.906E-02    0.105E-01
DAV:   7    -0.625345967388E+03    0.17794E-04   -0.97480E-05  7384   0.398E-02    0.678E-02
DAV:   8    -0.625345972965E+03   -0.55773E-05   -0.31737E-05  5624   0.323E-02
   1 F= -.62534597E+03 E0= -.62534597E+03  d E =-.204020E-19
  in kB      36.01823    36.24532    35.95131    -0.00254    -0.00452     0.09027
  external pressure =       36.07 kB  Pullay stress =        0.00 kB

S135 at 4 GPa, as DFT relaxed it:
P1; a 5.370, b 6.511, c 8.269, α 82.6, β 87.4, γ 67.9
Dy 0.315 0.235 0.622
Dy 0.539 0.943 0.033
Dy 0.012 0.082 0.318
Dy 0.235 0.475 0.169
Dy 0.714 0.602 0.490
Al 0.024 0.743 0.732
Al 0.869 0.352 0.911
N 0.949 0.486 0.724
N 0.134 0.201 0.061
N 0.085 0.363 0.392
F 0.840 0.775 0.231
F 0.631 0.233 0.881
F 0.618 0.183 0.185
F 0.616 0.572 0.010
F 0.099 0.995 0.730
F 0.641 0.909 0.767
F 0.406 0.947 0.470
F 0.357 0.755 0.245
F 0.369 0.588 0.669
F 0.633 0.294 0.466
F 0.045 0.732 0.951
F 0.935 0.839 0.518
Dy has 6 or 7 N/F at 2.13–2.50 Å; Al has 4 or 6 N/F at 1.77–1.96 Å.

VASP's OSZICAR for S135 at 4 GPa, and the stress from its OUTCAR, to which the script adds a correction for the finite basis (the Pulay stress):
       N       E                     dE             d eps       ncg     rms          rms(c)
DAV:   1    -0.312473538129E+03   -0.31247E+03   -0.44718E+00  8768   0.154E+01    0.438E+00
DAV:   2    -0.312458727625E+03    0.14811E-01   -0.39391E-01  9232   0.401E+00    0.283E+00
DAV:   3    -0.312458941833E+03   -0.21421E-03   -0.12216E-01 10112   0.218E+00    0.122E+00
DAV:   4    -0.312455191481E+03    0.37504E-02   -0.30613E-02  9536   0.149E+00    0.367E-01
DAV:   5    -0.312455125387E+03    0.66094E-04   -0.19393E-03  9392   0.243E-01    0.105E-01
DAV:   6    -0.312455102919E+03    0.22467E-04   -0.29642E-04 10320   0.121E-01    0.567E-02
DAV:   7    -0.312455116724E+03   -0.13805E-04   -0.32344E-05  6880   0.301E-02    0.166E-02
DAV:   8    -0.312455116526E+03    0.19785E-06   -0.42520E-06  4464   0.214E-02
   1 F= -.31245512E+03 E0= -.31245512E+03  d E =-.249201E-15
  in kB      38.12003    38.48916    37.79913     0.21518     0.03484    -0.07395
  external pressure =       38.14 kB  Pullay stress =        0.00 kB

AlN at 4 GPa, as DFT relaxed it:
P63mc; a 3.084, b 3.084, c 4.935, α 90.0, β 90.0, γ 120.0
Al 2b 0.667 0.333 0.499
N 2b 0.667 0.333 0.881
Al has 4 N at 1.87–1.89 Å.

VASP's OSZICAR for AlN at 4 GPa, and the stress from its OUTCAR, to which the script adds a correction for the finite basis (the Pulay stress):
       N       E                     dE             d eps       ncg     rms          rms(c)
DAV:   1    -0.380507927436E+02   -0.38051E+02   -0.10256E+00  2928   0.374E+00    0.224E+00
DAV:   2    -0.380457247652E+02    0.50680E-02   -0.51020E-02  3920   0.116E+00    0.208E+00
DAV:   3    -0.380459307848E+02   -0.20602E-03   -0.26754E-03  3296   0.196E-01    0.966E-01
DAV:   4    -0.380457429953E+02    0.18779E-03   -0.36109E-04  3408   0.140E-01    0.177E-01
DAV:   5    -0.380456618381E+02    0.81157E-04   -0.23368E-05  3888   0.252E-02    0.413E-02
DAV:   6    -0.380456434536E+02    0.18385E-04   -0.68915E-07  2800   0.401E-03    0.531E-03
DAV:   7    -0.380456387748E+02    0.46788E-05   -0.12973E-07  2624   0.374E-03    0.288E-03
DAV:   8    -0.380456400734E+02   -0.12986E-05   -0.24183E-08  2496   0.865E-04    0.106E-03
DAV:   9    -0.380456407728E+02   -0.69937E-06   -0.85638E-09  2368   0.108E-03
   1 F= -.38045641E+02 E0= -.38045641E+02  d E =-.402529E-20
  in kB      38.17471    38.17471    38.44800     0.00000     0.00000     0.00000
  external pressure =       38.27 kB  Pullay stress =        0.00 kB
